# A search for the first reaction for S2: HfMo3F22

Its self-consistent runs, the preliminary ones and those for corrections included. Energies and band edges depend on the cutoff and k-points, and different programs and functionals share no zero
| Program | Functional | Cutoff (eV) | Cell | Å³/atom | k-points | Energy (eV) | Pressure (GPa) | Largest force (eV/Å) |
| --- | --- | --- | --- | --- | --- | --- | --- | --- |
| VASP | r2scan+rvv10 (spin) | 500 | Hf4F16 | 11.810 | 11 | −317.80547 |  | 0.0531 |
| VASP | r2scan+rvv10 | 600 | Hf4F16 | 11.557 | 6 | −317.78259 | 0.008 | 0.0222 |
| VASP | r2scan+rvv10 | 600 | Hf4F16 | 11.557 | 32 | −317.78367 | 0.045 | 0.0213 |
| VASP | r2scan+rvv10 (spin) | 500 | Mo4F24 | 13.980 | 8 | −249.80265 |  | 0.0553 |
| VASP | r2scan+rvv10 | 600 | Mo4F24 | 13.336 | 6 | −249.78988 | −0.036 | 0.0077 |
| VASP | r2scan+rvv10 | 600 | Mo4F24 | 13.336 | 16 | −249.79214 | 0.004 | 0.0087 |
| VASP | r2scan+rvv10 (spin) | 500 | Hf6F24 | 12.062 | 8 | −476.41559 |  | 0.1046 |
| VASP | r2scan+rvv10 | 600 | Hf6F24 | 11.857 | 6 | −476.40001 | 0.163 | 0.0254 |
| VASP | r2scan+rvv10 | 600 | Hf6F24 | 11.857 | 21 | −476.40094 | 0.191 | 0.0243 |
| VASP | r2scan+rvv10 (spin) | 500 | Au2F1 | 15.579 | 71 | −103.07359 |  | 0.1469 |
| VASP | r2scan+rvv10 | 600 | Au2F1 | 15.214 | 98 | −103.15533 | 0.018 | 0.0067 |
| VASP | r2scan+rvv10 (spin) | 500 | Au2F1 | 15.214 | 266 | −103.11818 |  | 0.0329 |
| VASP | r2scan+rvv10 | 500 | Au2F1 | 15.214 | 266 | −103.11818 |  | 0.0338 |
| VASP | r2scan+rvv10 (spin) | 500 | Au2F1 | 15.214 | 266 | −103.11818 |  | 0.0294 |
| VASP | r2scan+rvv10 (spin) | 500 | Au4F2 | 15.214 | 133 | −206.23425 |  | 0.0339 |
| VASP | r2scan+rvv10 | 500 | Au2F1 | 15.214 | 266 | −103.11696 |  | 0.0368 |
| VASP | r2scan+rvv10 | 600 | Au2F1 | 15.214 | 1262 | −103.12452 | 0.379 | 0.0269 |
| VASP | r2scan+rvv10 (spin) | 500 | Mo4F20 | 14.004 | 9 | −227.43891 |  | 0.3297 |
| VASP | r2scan+rvv10 (spin) | 600 | Mo4F20 | 13.339 | 9 | −227.47987 | −0.032 | 0.0236 |
| VASP | r2scan+rvv10 (spin) | 600 | Mo4F20 | 13.339 | 34 | −227.47938 | −0.066 | 0.0237 |
| VASP | r2scan+rvv10 | 500 | Mo4F20 | 13.339 | 14 | −226.17392 |  | 0.6518 |
| VASP | r2scan+rvv10 (spin) | 500 | Mo4F20 | 13.339 | 14 | −227.50688 |  | 0.0249 |
| VASP | r2scan+rvv10 (spin) | 500 | Mo4F20 | 13.339 | 14 | −227.61737 |  | 0.2260 |
| VASP | r2scan+rvv10 (spin) | 500 | Mo4F20 | 13.339 | 19 | −227.55205 |  | 0.1334 |
| VASP | r2scan+rvv10 (spin) | 600 | Mo4F20 | 13.339 | 24 | −227.58990 | −0.290 | 0.2323 |
| VASP | r2scan+rvv10 (spin) | 500 | Hf8F32 | 11.915 | 6 | −635.57654 |  | 0.0982 |
| VASP | r2scan+rvv10 | 600 | Hf8F32 | 11.664 | 4 | −635.54712 | 0.129 | 0.0127 |
| VASP | r2scan+rvv10 | 600 | Hf8F32 | 11.664 | 12 | −635.54594 | 0.142 | 0.0129 |
